# Phonons of F1-1 in DFT: Y3Ga5B8O24

Calculated with VASP (r²SCAN+rVV10) and phonopy.

## The displacements

| Run | Atom | Displacement (Å) | Energy above the undisplaced cell (meV) | Restoring force over displacement (eV/Å²) | Electronic steps |
| --- | --- | --- | --- | --- | --- |
| 1 | B 1 | 0.0200 −0.0000 −0.0000 | 9.52 | 47.511 | 15 |
| 2 | B 1 | −0.0099 0.0174 −0.0000 | 10.03 | 49.428 | 22 |
| 3 | B 1 | 0.0001 0.0053 0.0193 | 3.94 | 19.261 | 17 |
| 4 | B 3 | 0.0200 −0.0000 −0.0000 | 9.57 | 48.475 | 19 |
| 5 | B 3 | −0.0099 0.0174 −0.0000 | 9.29 | 46.401 | 15 |
| 6 | B 3 | 0.0001 0.0053 0.0193 | 3.50 | 17.860 | 19 |
| 7 | B 9 | 0.0200 −0.0000 −0.0000 | 9.66 | 47.661 | 18 |
| 8 | B 9 | −0.0099 0.0174 −0.0000 | 9.19 | 46.241 | 15 |
| 9 | B 9 | 0.0001 0.0053 0.0193 | 3.87 | 19.121 | 15 |
| 10 | B 11 | 0.0200 −0.0000 −0.0000 | 9.04 | 44.485 | 16 |
| 11 | B 11 | −0.0099 0.0174 −0.0000 | 9.29 | 46.198 | 19 |
| 12 | B 11 | 0.0001 0.0053 0.0193 | 4.10 | 19.960 | 22 |
| 13 | O 17 | 0.0200 −0.0000 −0.0000 | 3.85 | 18.576 | 19 |
| 14 | O 17 | −0.0099 0.0174 −0.0000 | 4.72 | 24.455 | 18 |
| 15 | O 17 | 0.0001 0.0053 0.0193 | 1.94 | 10.928 | 16 |
| 16 | O 19 | 0.0200 −0.0000 −0.0000 | 4.03 | 19.321 | 19 |
| 17 | O 19 | −0.0099 0.0174 −0.0000 | 4.06 | 21.409 | 19 |
| 18 | O 19 | 0.0001 0.0053 0.0193 | 1.62 | 10.557 | 16 |
| 19 | O 21 | 0.0200 −0.0000 −0.0000 | 8.41 | 41.862 | 20 |
| 20 | O 21 | −0.0099 0.0174 −0.0000 | 3.78 | 18.362 | 19 |
| 21 | O 21 | 0.0001 0.0053 0.0193 | 2.67 | 12.912 | 19 |
| 22 | O 23 | 0.0200 −0.0000 −0.0000 | 8.85 | 44.334 | 15 |
| 23 | O 23 | −0.0099 0.0174 −0.0000 | 4.11 | 20.886 | 15 |
| 24 | O 23 | 0.0001 0.0053 0.0193 | 2.99 | 14.427 | 16 |
| 25 | O 25 | 0.0200 −0.0000 −0.0000 | 4.31 | 23.230 | 17 |
| 26 | O 25 | −0.0099 0.0174 −0.0000 | 8.70 | 43.633 | 18 |
| 27 | O 25 | 0.0001 0.0053 0.0193 | 1.66 | 9.464 | 16 |
| 28 | O 27 | 0.0200 −0.0000 −0.0000 | 3.91 | 22.134 | 20 |
| 29 | O 27 | −0.0099 0.0174 −0.0000 | 8.51 | 41.971 | 17 |
| 30 | O 27 | 0.0001 0.0053 0.0193 | 2.48 | 12.550 | 19 |
| 31 | O 33 | 0.0200 −0.0000 −0.0000 | 4.37 | 21.665 | 15 |
| 32 | O 33 | −0.0099 0.0174 −0.0000 | 6.72 | 35.850 | 16 |
| 33 | O 33 | 0.0001 0.0053 0.0193 | 1.45 | 9.015 | 19 |
| 34 | O 35 | 0.0200 −0.0000 −0.0000 | 5.20 | 24.662 | 19 |
| 35 | O 35 | −0.0099 0.0174 −0.0000 | 7.39 | 37.462 | 19 |
| 36 | O 35 | 0.0001 0.0053 0.0193 | 1.94 | 9.985 | 22 |
| 37 | O 41 | 0.0200 −0.0000 −0.0000 | 3.69 | 18.034 | 13 |
| 38 | O 41 | −0.0099 0.0174 −0.0000 | 4.41 | 23.066 | 16 |
| 39 | O 41 | 0.0001 0.0053 0.0193 | 1.97 | 10.620 | 17 |
| 40 | O 43 | 0.0200 −0.0000 −0.0000 | 3.38 | 19.636 | 16 |
| 41 | O 43 | −0.0099 0.0174 −0.0000 | 4.33 | 21.811 | 17 |
| 42 | O 43 | 0.0001 0.0053 0.0193 | 2.45 | 11.196 | 15 |
| 43 | O 45 | 0.0200 −0.0000 −0.0000 | 8.34 | 42.530 | 16 |
| 44 | O 45 | −0.0099 0.0174 −0.0000 | 3.75 | 17.978 | 23 |
| 45 | O 45 | 0.0001 0.0053 0.0193 | 2.08 | 11.758 | 18 |
| 46 | O 47 | 0.0200 −0.0000 −0.0000 | 8.16 | 37.984 | 17 |
| 47 | O 47 | −0.0099 0.0174 −0.0000 | 3.43 | 18.134 | 19 |
| 48 | O 47 | 0.0001 0.0053 0.0193 | 1.79 | 10.618 | 19 |
| 49 | Ga 65 | 0.0200 −0.0000 −0.0000 | 3.78 | 16.787 | 18 |
| 50 | Ga 65 | −0.0099 0.0174 −0.0000 | 2.80 | 14.794 | 16 |
| 51 | Ga 65 | 0.0001 0.0053 0.0193 | 3.74 | 18.445 | 16 |
| 52 | Ga 67 | 0.0200 −0.0000 −0.0000 | 4.12 | 16.822 | 19 |
| 53 | Ga 67 | −0.0099 0.0174 −0.0000 | 3.55 | 19.016 | 19 |
| 54 | Ga 67 | 0.0001 0.0053 0.0193 | 2.87 | 15.330 | 16 |
| 55 | Ga 73 | 0.0200 −0.0000 −0.0000 | 2.34 | 12.548 | 18 |
| 56 | Ga 73 | −0.0099 0.0174 −0.0000 | 2.45 | 12.339 | 19 |
| 57 | Ga 73 | 0.0001 0.0053 0.0193 | 2.39 | 11.932 | 19 |
| 58 | Y 75 | 0.0200 −0.0000 −0.0000 | 2.65 | 13.318 | 18 |
| 59 | Y 75 | −0.0099 0.0174 −0.0000 | 2.86 | 14.375 | 18 |
| 60 | Y 75 | 0.0001 0.0053 0.0193 | 3.56 | 17.878 | 20 |
| 61 | Y 77 | 0.0200 −0.0000 −0.0000 | 2.31 | 11.564 | 23 |
| 62 | Y 77 | −0.0099 0.0174 −0.0000 | 2.18 | 10.913 | 17 |
| 63 | Y 77 | 0.0001 0.0053 0.0193 | 3.07 | 15.380 | 19 |
| 64 | Y 79 | 0.0200 −0.0000 −0.0000 | 2.42 | 12.249 | 18 |
| 65 | Y 79 | −0.0099 0.0174 −0.0000 | 2.52 | 12.712 | 18 |
| 66 | Y 79 | 0.0001 0.0053 0.0193 | 3.10 | 15.632 | 19 |
| 67 | B 1 | −0.0200 0.0000 0.0000 | 10.09 | 51.034 | 15 |
| 68 | B 1 | 0.0099 −0.0174 0.0000 | 10.44 | 53.067 | 19 |
| 69 | B 1 | −0.0001 −0.0053 −0.0193 | 3.71 | 19.172 | 19 |
| 70 | B 3 | −0.0200 0.0000 0.0000 | 10.55 | 52.371 | 14 |
| 71 | B 3 | 0.0099 −0.0174 0.0000 | 9.84 | 49.609 | 19 |
| 72 | B 3 | −0.0001 −0.0053 −0.0193 | 3.59 | 17.814 | 18 |
| 73 | B 9 | −0.0200 0.0000 0.0000 | 10.08 | 51.205 | 15 |
| 74 | B 9 | 0.0099 −0.0174 0.0000 | 9.94 | 49.682 | 18 |
| 75 | B 9 | −0.0001 −0.0053 −0.0193 | 3.75 | 19.109 | 19 |
| 76 | B 11 | −0.0200 0.0000 0.0000 | 9.35 | 47.705 | 19 |
| 77 | B 11 | 0.0099 −0.0174 0.0000 | 9.92 | 49.926 | 20 |
| 78 | B 11 | −0.0001 −0.0053 −0.0193 | 3.88 | 20.023 | 18 |
| 79 | O 17 | −0.0200 0.0000 0.0000 | 3.52 | 18.442 | 16 |
| 80 | O 17 | 0.0099 −0.0174 0.0000 | 5.05 | 24.518 | 19 |
| 81 | O 17 | −0.0001 −0.0053 −0.0193 | 2.31 | 10.646 | 16 |
| 82 | O 19 | −0.0200 0.0000 0.0000 | 3.63 | 19.151 | 19 |
| 83 | O 19 | 0.0099 −0.0174 0.0000 | 4.47 | 21.506 | 16 |
| 84 | O 19 | −0.0001 −0.0053 −0.0193 | 2.49 | 10.303 | 17 |
| 85 | O 21 | −0.0200 0.0000 0.0000 | 7.47 | 37.790 | 17 |
| 86 | O 21 | 0.0099 −0.0174 0.0000 | 3.50 | 18.280 | 18 |
| 87 | O 21 | −0.0001 −0.0053 −0.0193 | 2.51 | 13.140 | 16 |
| 88 | O 23 | −0.0200 0.0000 0.0000 | 7.97 | 39.993 | 21 |
| 89 | O 23 | 0.0099 −0.0174 0.0000 | 4.08 | 20.760 | 15 |
| 90 | O 23 | −0.0001 −0.0053 −0.0193 | 2.76 | 14.673 | 20 |
| 91 | O 25 | −0.0200 0.0000 0.0000 | 4.94 | 23.325 | 20 |
| 92 | O 25 | 0.0099 −0.0174 0.0000 | 7.85 | 39.342 | 16 |
| 93 | O 25 | −0.0001 −0.0053 −0.0193 | 2.17 | 9.910 | 19 |
| 94 | O 27 | −0.0200 0.0000 0.0000 | 4.89 | 21.930 | 19 |
| 95 | O 27 | 0.0099 −0.0174 0.0000 | 7.40 | 37.889 | 19 |
| 96 | O 27 | −0.0001 −0.0053 −0.0193 | 2.59 | 12.961 | 19 |
| 97 | O 33 | −0.0200 0.0000 0.0000 | 4.19 | 21.514 | 15 |
| 98 | O 33 | 0.0099 −0.0174 0.0000 | 8.32 | 39.593 | 21 |
| 99 | O 33 | −0.0001 −0.0053 −0.0193 | 2.07 | 8.767 | 19 |
| 100 | O 35 | −0.0200 0.0000 0.0000 | 4.62 | 24.583 | 22 |
| 101 | O 35 | 0.0099 −0.0174 0.0000 | 8.36 | 41.438 | 19 |
| 102 | O 35 | −0.0001 −0.0053 −0.0193 | 1.91 | 9.570 | 15 |
| 103 | O 41 | −0.0200 0.0000 0.0000 | 3.40 | 17.897 | 15 |
| 104 | O 41 | 0.0099 −0.0174 0.0000 | 4.81 | 23.244 | 16 |
| 105 | O 41 | −0.0001 −0.0053 −0.0193 | 2.19 | 10.354 | 18 |
| 106 | O 43 | −0.0200 0.0000 0.0000 | 4.42 | 19.623 | 19 |
| 107 | O 43 | 0.0099 −0.0174 0.0000 | 4.34 | 21.758 | 21 |
| 108 | O 43 | −0.0001 −0.0053 −0.0193 | 1.87 | 10.887 | 17 |
| 109 | O 45 | −0.0200 0.0000 0.0000 | 7.78 | 38.403 | 19 |
| 110 | O 45 | 0.0099 −0.0174 0.0000 | 3.35 | 17.757 | 17 |
| 111 | O 45 | −0.0001 −0.0053 −0.0193 | 2.60 | 11.883 | 20 |
| 112 | O 47 | −0.0200 0.0000 0.0000 | 6.25 | 34.315 | 19 |
| 113 | O 47 | 0.0099 −0.0174 0.0000 | 3.79 | 18.022 | 19 |
| 114 | O 47 | −0.0001 −0.0053 −0.0193 | 2.42 | 10.505 | 24 |
| 115 | Ga 65 | −0.0200 0.0000 0.0000 | 3.03 | 16.881 | 15 |
| 116 | Ga 65 | 0.0099 −0.0174 0.0000 | 3.34 | 16.487 | 19 |
| 117 | Ga 65 | −0.0001 −0.0053 −0.0193 | 3.53 | 18.068 | 20 |
| 118 | Ga 67 | −0.0200 0.0000 0.0000 | 3.33 | 19.306 | 21 |
| 119 | Ga 67 | 0.0099 −0.0174 0.0000 | 4.06 | 17.827 | 18 |
| 120 | Ga 67 | −0.0001 −0.0053 −0.0193 | 3.12 | 14.740 | 16 |
| 121 | Ga 73 | −0.0200 0.0000 0.0000 | 2.31 | 12.549 | 14 |
| 122 | Ga 73 | 0.0099 −0.0174 0.0000 | 2.44 | 12.339 | 15 |
| 123 | Ga 73 | −0.0001 −0.0053 −0.0193 | 2.39 | 11.932 | 19 |
| 124 | Y 75 | −0.0200 0.0000 0.0000 | 2.65 | 13.318 | 19 |
| 125 | Y 75 | 0.0099 −0.0174 0.0000 | 2.87 | 14.375 | 19 |
| 126 | Y 75 | −0.0001 −0.0053 −0.0193 | 3.56 | 17.877 | 18 |
| 127 | Y 77 | −0.0200 0.0000 0.0000 | 2.31 | 11.563 | 20 |
| 128 | Y 77 | 0.0099 −0.0174 0.0000 | 2.18 | 10.914 | 19 |
| 129 | Y 77 | −0.0001 −0.0053 −0.0193 | 3.05 | 15.382 | 19 |
| 130 | Y 79 | −0.0200 0.0000 0.0000 | 2.44 | 12.248 | 18 |
| 131 | Y 79 | 0.0099 −0.0174 0.0000 | 2.53 | 12.714 | 19 |
| 132 | Y 79 | −0.0001 −0.0053 −0.0193 | 3.10 | 15.633 | 18 |

## The run that the report quotes

```
DAV:   8    -0.843639625874E+03    0.27066E-03   -0.11529E-03  1224   0.180E-01    0.446E-01
DAV:   9    -0.843638135830E+03    0.14900E-02   -0.56615E-04  1232   0.165E-01    0.114E-01
DAV:  10    -0.843637768402E+03    0.36743E-03   -0.30560E-04  1256   0.111E-01    0.466E-02
DAV:  11    -0.843637833784E+03   -0.65382E-04   -0.75759E-05   936   0.337E-02    0.419E-02
DAV:  12    -0.843637687648E+03    0.14614E-03   -0.22547E-05   704   0.647E-02    0.202E-02
DAV:  13    -0.843637779521E+03   -0.91872E-04   -0.17525E-05   816   0.171E-02    0.135E-02
DAV:  14    -0.843637777702E+03    0.18182E-05   -0.23742E-06   592   0.763E-03
   1 F= -.84363778E+03 E0= -.84363778E+03  d E =-.403667E-22
```

```
  FREE ENERGIE OF THE ION-ELECTRON SYSTEM (eV)
  ---------------------------------------------------
  free  energy   TOTEN  =      -843.63777770 eV

  energy  without entropy=     -843.63777770  energy(sigma->0) =     -843.63777770
 POSITION                                       TOTAL-FORCE (eV/Angst)
 -----------------------------------------------------------------------------------
      4.70342      4.10211      3.55978         0.004079      0.001163     -0.007420
      0.00663      4.10262      3.56007         0.002869     -0.001161     -0.007504
      4.71110      9.52213      8.76288         1.059671      0.006361      0.032326
      0.03431      9.52264      8.76317        -0.012530      0.010916     -0.001696
      0.03872      1.42970      1.34384        -0.006442     -0.005473     -0.003046
      4.73551      1.42919      1.34355        -0.018958     -0.009745     -0.000218
      0.06640      6.84972      6.54694        -0.009290     -0.000230      0.007314
      4.76319      6.84921      6.54665         0.013483     -0.007801      0.015190
      2.41745      8.19373      3.59810        -0.000351      0.008094     -0.006502
     -2.27934      8.19424      3.59839        -0.001116      0.007830     -0.006813
      2.41412      5.56591      8.84902        -0.014028     -0.005983     -0.007525
      7.11091      5.56539      8.84872        -0.011901      0.009689     -0.005014
      2.35570      5.38592      1.25771         0.002306     -0.012309      0.015947
     -2.34109      5.38644      1.25800        -0.007329      0.000490      0.000804
      2.35237      2.75810      6.50862        -0.011986     -0.017682      0.011283
      7.04917      2.75759      6.50833        -0.000582      0.011390     -0.007509
      0.59368      5.33694      3.64810        -0.006511      0.009124      0.005944
      5.29047      5.33642      3.64781        -0.009038      0.006145      0.008134
      0.58436      2.60760      8.75770        -0.183265     -0.117210      0.013848
      5.28115      2.60709      8.75741         0.006271      0.006711      0.022991
      3.32940      4.01084      3.57371        -0.011574     -0.013115     -0.004138
     -1.36739      4.01135      3.57400        -0.010333     -0.014265     -0.000640
      3.36761      9.47056      8.72618        -0.563191     -0.033912     -0.030223
     -1.32918      9.47107      8.72647         0.014341     -0.005988     -0.007587
      0.78189      2.97943      3.62282         0.015115     -0.000871      0.010002
      5.47868      2.97892      3.62253         0.016456     -0.003445      0.011403
      3.11700      4.39222      8.72710         0.030998      0.003830     -0.000968
      7.81379      4.39171      8.72681         0.019178     -0.011222      0.003742
      1.40222      1.48127      1.38054         0.007285      0.008786      0.011638
      6.09901      1.48076      1.38025         0.017429     -0.004053     -0.000327
      1.44042      6.94099      6.53301         0.015321      0.017280      0.004171
      6.13721      6.94048      6.53272         0.005690      0.007332     -0.008024
      3.97759      2.57682      1.19293        -0.004612      0.031232      0.008891
     -0.71920      2.57733      1.19322        -0.006316      0.028963      0.009963
      1.55592      3.88226      6.46665        -0.012829      0.011509     -0.007834
      6.25271      3.88175      6.46636        -0.014457     -0.002578      0.001789
      4.18546      8.34423      1.34902        -0.002025     -0.014116     -0.020879
     -0.51133      8.34474      1.34931         0.016554     -0.008454     -0.017040
      4.17614      5.61489      6.45862         0.005599     -0.003460     -0.008589
     -0.52065      5.61541      6.45892         0.007872     -0.007679     -0.007842
      2.94544      1.28238      3.63142        -0.003382      0.009230      0.004048
      7.64223      1.28187      3.63113        -0.007160      0.008739      0.004895
      3.10791      6.75621      8.90588         0.020312      0.037365     -0.027540
     -1.58888      6.75673      8.90617         0.031571      0.013578     -0.018695
      1.06059      8.03455      3.69496        -0.001762     -0.011467      0.014102
     -3.63620      8.03507      3.69525        -0.004397     -0.010459      0.015357
      1.02756      5.50384      8.92908        -0.033446      0.002109      0.022092
      5.72435      5.50333      8.92879        -0.035673     -0.023266      0.015808
      3.21390      7.06957      3.64007         0.016558     -0.004217     -0.002044
     -1.48289      7.07008      3.64036         0.018343     -0.005013     -0.000426
      0.79223      8.37501      8.91380         0.027860     -0.026918     -0.013920
      5.48902      8.37450      8.91351        -0.212425      0.114451     -0.012463
      3.74226      5.44799      1.17764         0.025255      0.018070     -0.025039
     -0.95453      5.44850      1.17794         0.045922      0.009194     -0.019136
      3.70923      2.91728      6.41176         0.012294      0.013207     -0.014355
      8.40602      2.91676      6.41147        -0.010641      0.000657     -0.009652
      1.65283      6.55961      1.37962        -0.023053      0.007747     -0.009205
     -3.04396      6.56012      1.37991        -0.026038      0.001556      0.010948
      3.98793      7.97240      6.48390        -0.035145      0.016316      0.002184
     -0.70886      7.97291      6.48419        -0.010321      0.000064     -0.011604
      1.66191      4.19562      1.20084        -0.024726     -0.012351      0.019112
      6.35870      4.19511      1.20055        -0.021143     -0.023944      0.030184
      1.82438      9.66945      6.47530         0.018014     -0.018528      0.017408
     -2.87241      9.66997      6.47559         0.010157     -0.004071     -0.018061
      2.36173      2.76987      2.43348        -0.019417     -0.007235     -0.002272
      7.05852      2.76936      2.43318        -0.017888      0.004012     -0.005972
      4.71334      4.14947      7.63706        -0.035558      0.009450      0.008558
      0.01655      4.14998      7.63736        -0.007276     -0.014687      0.029101
      0.05648      6.80237      2.46966         0.023165     -0.004103     -0.005841
      4.75328      6.80185      2.46937         0.041598     -0.003666     -0.008823
      2.40809      8.18196      7.67325        -0.032518     -0.061870     -0.041844
     -2.28870      8.18247      7.67354        -0.027578      0.027385      0.027892
      0.01986      4.08169     -0.00052        -0.006735     -0.006982      0.000609
      4.71665      4.08117     -0.00081         0.034746      0.022223     -0.023146
      2.34840     -0.00026     -0.00015        -0.040053     -0.024852     -0.028458
      7.04519     -0.00077     -0.00044        -0.033050      0.061290      0.050369
      2.38491      5.47592      5.05336        -0.001426     -0.006169      0.002485
     -2.31188      5.47643      5.05365        -0.000598      0.004968     -0.000511
      0.01666      1.39449      5.05403         0.015025      0.001726     -0.001080
      4.71345      1.39397      5.05374        -0.011268      0.000372     -0.003105
 -----------------------------------------------------------------------------------
    total drift:                               -0.000376      0.000166     -0.000022
```

## Frequencies at the wave vectors that the supercell holds, in THz

(0.500, 0.500, 0.000): 2.47 2.79 2.88 3.17 3.22 3.45 3.88 4.27 4.33 4.46 4.54 4.57 4.67 4.79 4.85 5.09 5.73 5.74 5.89 6.02 6.16 6.22 6.30 6.44 7.04 7.10 7.18 7.33 7.43 7.45 7.51 7.60 7.79 7.94 8.04 8.06 8.44 8.47 8.55 8.81 8.99 9.16 9.19 9.57 9.59 9.73 9.88 10.11 10.17 10.38 10.41 10.66 11.25 11.36 11.41 11.46 11.50 11.84 11.86 12.11 12.53 12.59 12.69 12.72 12.82 12.89 13.09 13.30 13.54 13.60 13.93 14.02 18.28 18.32 18.52 18.62 18.78 18.96 18.97 19.08 19.71 19.82 19.92 20.10 20.23 20.47 20.68 20.99 21.88 21.92 21.95 21.97 22.15 22.15 22.26 22.29 27.87 27.89 28.20 28.24 28.39 28.42 28.75 28.77 36.06 36.44 36.85 37.06 37.56 37.57 38.01 38.07 38.33 38.47 38.62 38.90 39.89 40.50 40.55 40.55

Further known sources of error: the cell's limited size; the phonons' missing dipole–dipole term.
